# The study of self-trapping for S1: Se4Si3Cl4

Its other runs
| Program | Run | Functional | Cutoff or basis | Atoms | k-mesh | Energy (eV) | Levels round the gap (eV) |
| --- | --- | --- | --- | --- | --- | --- | --- |
| VASP | supercell | pbesol | 300 eV | 66 | one point | −294.97430 | 1.365 1.390 4.087 4.244 |
| VASP | supercell | r2scan+rvv10 | 330 eV | 66 | one point | −696.53460 | 1.112 1.131 4.254 4.455 |
| VASP | neutral supercell distorted for a carrier | pbesol | 300 eV | 66 | one point | −294.85373 | 1.369 1.551 4.055 4.212 |
| VASP | neutral supercell distorted for a carrier | pbesol | 300 eV | 66 | one point | −294.87180 | 1.376 1.514 4.054 4.194 |
| VASP | neutral supercell distorted for a carrier | pbesol | 300 eV | 66 | one point | −294.69334 | 1.400 1.727 4.059 4.191 |
| VASP | neutral supercell distorted for a carrier | pbesol | 300 eV | 66 | one point | −294.89927 | 1.373 1.477 4.058 4.199 |
| VASP | neutral supercell distorted for a carrier | pbesol | 300 eV | 66 | one point | −294.66143 | 1.401 1.762 4.062 4.180 |
| VASP | neutral supercell distorted for a carrier | pbesol | 300 eV | 66 | one point | −294.81385 | 1.370 1.580 4.054 4.210 |
| VASP | neutral supercell distorted for a carrier | r2scan+rvv10 | 330 eV | 66 | one point | −696.25784 | 1.134 1.445 4.228 4.398 |
| VASP | neutral supercell distorted for a carrier | r2scan+rvv10 | 330 eV | 66 | one point | −696.40326 | 1.106 1.305 4.229 4.420 |
| VASP | supercell | pbesol | 300 eV | 66 | one point | −294.97151 | 1.361 1.384 4.082 4.236 |
| VASP | supercell | pbesol | 300 eV | 66 | one point | −294.97314 | 1.362 1.386 4.081 4.236 |
| VASP | neutral supercell distorted for a carrier | r2scan+rvv10 | 330 eV | 66 | one point | −696.41317 | 1.106 1.292 4.229 4.421 |
